# Thermoelectric transport: Er3Al4O4F13, polymorph S2

The nominal charges in Er3Al4O4F13 are Er +3, Al +3, O -2 and F -1.

Seebeck coefficient from the bands alone at 300 K, by net doping, for S2 with a gap of 6.26 eV, in μV/K (VASP, r²SCAN without spin–orbit coupling; BoltzTraP2; ± is the largest change with a tenth of the k-points left out)
| State | Carriers | 10¹⁸ per cm³ | 10¹⁹ | 10²⁰ | 10¹⁹, with the rate following the density of states |
| --- | --- | --- | --- | --- | --- |
| S2 | holes (too heavy for band transport) | +606 | +408 ± 1 | +210 | +388 |
| S2 | electrons | −424 | −231 ± 1 | −79 | −185 |

No power factor or zT
Neither is given for holes and electrons, since their scattering wasn't calculated.
